# Phonons of S4 in DFT: ZnSb12O19

Calculated with VASP (r²SCAN+rVV10) and phonopy.

## The displacements

| Run | Atom | Displacement (Å) | Energy above the undisplaced cell (meV) | Restoring force over displacement (eV/Å²) | Electronic steps |
| --- | --- | --- | --- | --- | --- |
| 1 | O 1 | 0.0200 −0.0000 −0.0000 | 4.22 | 20.463 | 14 |
| 2 | O 1 | 0.0039 0.0196 −0.0000 | 0.67 | 3.947 | 15 |
| 3 | O 1 | 0.0064 0.0065 0.0178 | 1.89 | 7.978 | 15 |
| 4 | O 2 | 0.0200 −0.0000 −0.0000 | 3.94 | 16.665 | 14 |
| 5 | O 2 | 0.0039 0.0196 −0.0000 | 1.07 | 3.598 | 14 |
| 6 | O 2 | 0.0064 0.0065 0.0178 | 2.91 | 10.914 | 14 |
| 7 | O 3 | 0.0200 −0.0000 −0.0000 | 4.19 | 20.472 | 14 |
| 8 | O 3 | 0.0039 0.0196 −0.0000 | 0.93 | 5.162 | 14 |
| 9 | O 3 | 0.0064 0.0065 0.0178 | 5.28 | 24.930 | 14 |
| 10 | O 4 | 0.0200 −0.0000 −0.0000 | 0.94 | 3.994 | 13 |
| 11 | O 4 | 0.0039 0.0196 −0.0000 | 2.84 | 13.551 | 15 |
| 12 | O 4 | 0.0064 0.0065 0.0178 | 2.55 | 9.001 | 14 |
| 13 | O 5 | 0.0200 −0.0000 −0.0000 | 4.22 | 25.368 | 13 |
| 14 | O 5 | 0.0039 0.0196 −0.0000 | 2.59 | 3.499 | 14 |
| 15 | O 5 | 0.0064 0.0065 0.0178 | 2.67 | 6.840 | 14 |
| 16 | O 6 | 0.0200 −0.0000 −0.0000 | 0.63 | 3.270 | 13 |
| 17 | O 6 | 0.0039 0.0196 −0.0000 | 4.53 | 15.709 | 14 |
| 18 | O 6 | 0.0064 0.0065 0.0178 | 3.08 | 12.810 | 14 |
| 19 | O 7 | 0.0200 −0.0000 −0.0000 | −1.39 | 2.468 | 16 |
| 20 | O 7 | 0.0039 0.0196 −0.0000 | 3.38 | 24.211 | 14 |
| 21 | O 7 | 0.0064 0.0065 0.0178 | 0.68 | 5.317 | 14 |
| 22 | O 8 | 0.0200 −0.0000 −0.0000 | 5.31 | 21.505 | 14 |
| 23 | O 8 | 0.0039 0.0196 −0.0000 | 0.51 | 3.610 | 15 |
| 24 | O 8 | 0.0064 0.0065 0.0178 | 1.21 | 6.842 | 14 |
| 25 | O 9 | 0.0200 −0.0000 −0.0000 | 2.18 | 14.536 | 14 |
| 26 | O 9 | 0.0039 0.0196 −0.0000 | 1.86 | 22.327 | 14 |
| 27 | O 9 | 0.0064 0.0065 0.0178 | 0.43 | 13.283 | 14 |
| 28 | O 10 | 0.0200 −0.0000 −0.0000 | 2.92 | 13.787 | 13 |
| 29 | O 10 | 0.0039 0.0196 −0.0000 | 0.47 | 4.671 | 14 |
| 30 | O 10 | 0.0064 0.0065 0.0178 | 2.60 | 16.213 | 16 |
| 31 | O 11 | 0.0200 −0.0000 −0.0000 | 0.55 | 10.900 | 14 |
| 32 | O 11 | 0.0039 0.0196 −0.0000 | 2.53 | 19.725 | 14 |
| 33 | O 11 | 0.0064 0.0065 0.0178 | 2.60 | 15.107 | 13 |
| 34 | O 12 | 0.0200 −0.0000 −0.0000 | 3.83 | 10.797 | 15 |
| 35 | O 12 | 0.0039 0.0196 −0.0000 | 5.23 | 17.724 | 14 |
| 36 | O 12 | 0.0064 0.0065 0.0178 | 3.49 | 16.277 | 15 |
| 37 | O 13 | 0.0200 −0.0000 −0.0000 | 3.68 | 13.150 | 13 |
| 38 | O 13 | 0.0039 0.0196 −0.0000 | 1.15 | 6.192 | 15 |
| 39 | O 13 | 0.0064 0.0065 0.0178 | 2.46 | 9.880 | 14 |
| 40 | O 14 | 0.0200 −0.0000 −0.0000 | 1.46 | 6.973 | 14 |
| 41 | O 14 | 0.0039 0.0196 −0.0000 | 2.64 | 10.530 | 14 |
| 42 | O 14 | 0.0064 0.0065 0.0178 | 2.26 | 10.431 | 15 |
| 43 | O 15 | 0.0200 −0.0000 −0.0000 | 1.61 | 6.388 | 13 |
| 44 | O 15 | 0.0039 0.0196 −0.0000 | 2.30 | 11.648 | 14 |
| 45 | O 15 | 0.0064 0.0065 0.0178 | 3.22 | 13.366 | 13 |
| 46 | O 16 | 0.0200 −0.0000 −0.0000 | 0.20 | 3.654 | 14 |
| 47 | O 16 | 0.0039 0.0196 −0.0000 | 3.36 | 14.793 | 13 |
| 48 | O 16 | 0.0064 0.0065 0.0178 | 2.10 | 11.853 | 15 |
| 49 | O 17 | 0.0200 −0.0000 −0.0000 | 1.40 | 8.865 | 14 |
| 50 | O 17 | 0.0039 0.0196 −0.0000 | 1.25 | 6.371 | 15 |
| 51 | O 17 | 0.0064 0.0065 0.0178 | 3.31 | 18.167 | 14 |
| 52 | O 18 | 0.0200 −0.0000 −0.0000 | 1.30 | 8.546 | 14 |
| 53 | O 18 | 0.0039 0.0196 −0.0000 | 8.13 | 29.280 | 14 |
| 54 | O 18 | 0.0064 0.0065 0.0178 | 3.22 | 4.769 | 14 |
| 55 | O 19 | 0.0200 −0.0000 −0.0000 | 4.81 | 23.727 | 14 |
| 56 | O 19 | 0.0039 0.0196 −0.0000 | 0.34 | 4.557 | 14 |
| 57 | O 19 | 0.0064 0.0065 0.0178 | 0.61 | 8.185 | 13 |
| 58 | O 20 | 0.0200 −0.0000 −0.0000 | 5.15 | 20.062 | 14 |
| 59 | O 20 | 0.0039 0.0196 −0.0000 | −0.32 | 4.328 | 13 |
| 60 | O 20 | 0.0064 0.0065 0.0178 | 0.77 | 9.172 | 13 |
| 61 | O 21 | 0.0200 −0.0000 −0.0000 | 2.38 | 22.212 | 15 |
| 62 | O 21 | 0.0039 0.0196 −0.0000 | 1.67 | 3.958 | 13 |
| 63 | O 21 | 0.0064 0.0065 0.0178 | 2.03 | 9.672 | 14 |
| 64 | O 22 | 0.0200 −0.0000 −0.0000 | 4.69 | 18.906 | 14 |
| 65 | O 22 | 0.0039 0.0196 −0.0000 | 0.38 | 2.922 | 15 |
| 66 | O 22 | 0.0064 0.0065 0.0178 | 3.90 | 17.777 | 14 |
| 67 | O 23 | 0.0200 −0.0000 −0.0000 | 0.89 | 3.158 | 14 |
| 68 | O 23 | 0.0039 0.0196 −0.0000 | 3.70 | 25.221 | 14 |
| 69 | O 23 | 0.0064 0.0065 0.0178 | 0.29 | 7.553 | 15 |
| 70 | O 24 | 0.0200 −0.0000 −0.0000 | 2.39 | 20.831 | 14 |
| 71 | O 24 | 0.0039 0.0196 −0.0000 | 0.77 | 7.607 | 15 |
| 72 | O 24 | 0.0064 0.0065 0.0178 | 0.31 | 3.155 | 15 |
| 73 | O 25 | 0.0200 −0.0000 −0.0000 | 1.46 | 9.795 | 15 |
| 74 | O 25 | 0.0039 0.0196 −0.0000 | 3.16 | 22.787 | 15 |
| 75 | O 25 | 0.0064 0.0065 0.0178 | 3.05 | 10.809 | 14 |
| 76 | O 26 | 0.0200 −0.0000 −0.0000 | 3.17 | 7.614 | 14 |
| 77 | O 26 | 0.0039 0.0196 −0.0000 | 4.19 | 26.836 | 14 |
| 78 | O 26 | 0.0064 0.0065 0.0178 | 0.40 | 5.179 | 14 |
| 79 | O 27 | 0.0200 −0.0000 −0.0000 | 3.97 | 22.269 | 13 |
| 80 | O 27 | 0.0039 0.0196 −0.0000 | 1.17 | 6.167 | 13 |
| 81 | O 27 | 0.0064 0.0065 0.0178 | 1.94 | 10.900 | 15 |
| 82 | O 28 | 0.0200 −0.0000 −0.0000 | 1.39 | 4.393 | 13 |
| 83 | O 28 | 0.0039 0.0196 −0.0000 | 5.52 | 23.578 | 15 |
| 84 | O 28 | 0.0064 0.0065 0.0178 | 1.82 | 10.315 | 14 |
| 85 | O 29 | 0.0200 −0.0000 −0.0000 | 4.52 | 12.909 | 14 |
| 86 | O 29 | 0.0039 0.0196 −0.0000 | 5.45 | 20.865 | 14 |
| 87 | O 29 | 0.0064 0.0065 0.0178 | 4.72 | 17.356 | 13 |
| 88 | O 30 | 0.0200 −0.0000 −0.0000 | 2.46 | 12.671 | 14 |
| 89 | O 30 | 0.0039 0.0196 −0.0000 | 1.18 | 5.714 | 14 |
| 90 | O 30 | 0.0064 0.0065 0.0178 | 3.41 | 13.719 | 14 |
| 91 | O 31 | 0.0200 −0.0000 −0.0000 | 2.20 | 14.005 | 14 |
| 92 | O 31 | 0.0039 0.0196 −0.0000 | 4.66 | 19.961 | 14 |
| 93 | O 31 | 0.0064 0.0065 0.0178 | 3.53 | 18.239 | 14 |
| 94 | O 32 | 0.0200 −0.0000 −0.0000 | 4.19 | 19.917 | 15 |
| 95 | O 32 | 0.0039 0.0196 −0.0000 | 2.27 | 13.519 | 13 |
| 96 | O 32 | 0.0064 0.0065 0.0178 | 1.50 | 11.926 | 14 |
| 97 | O 33 | 0.0200 −0.0000 −0.0000 | 0.26 | 6.519 | 14 |
| 98 | O 33 | 0.0039 0.0196 −0.0000 | 1.90 | 11.248 | 14 |
| 99 | O 33 | 0.0064 0.0065 0.0178 | 2.44 | 17.117 | 13 |
| 100 | O 34 | 0.0200 −0.0000 −0.0000 | 1.10 | 4.465 | 14 |
| 101 | O 34 | 0.0039 0.0196 −0.0000 | 2.62 | 14.116 | 15 |
| 102 | O 34 | 0.0064 0.0065 0.0178 | 3.63 | 16.733 | 13 |
| 103 | O 35 | 0.0200 −0.0000 −0.0000 | 1.46 | 4.628 | 14 |
| 104 | O 35 | 0.0039 0.0196 −0.0000 | 3.10 | 13.553 | 14 |
| 105 | O 35 | 0.0064 0.0065 0.0178 | 2.77 | 14.499 | 15 |
| 106 | O 36 | 0.0200 −0.0000 −0.0000 | 1.03 | 10.013 | 13 |
| 107 | O 36 | 0.0039 0.0196 −0.0000 | 0.15 | 3.707 | 14 |
| 108 | O 36 | 0.0064 0.0065 0.0178 | 1.71 | 14.704 | 15 |
| 109 | O 37 | 0.0200 −0.0000 −0.0000 | 1.65 | 8.344 | 14 |
| 110 | O 37 | 0.0039 0.0196 −0.0000 | 3.24 | 15.651 | 13 |
| 111 | O 37 | 0.0064 0.0065 0.0178 | 2.50 | 12.113 | 14 |
| 112 | O 38 | 0.0200 −0.0000 −0.0000 | 3.29 | 19.480 | 15 |
| 113 | O 38 | 0.0039 0.0196 −0.0000 | 1.45 | 8.056 | 14 |
| 114 | O 38 | 0.0064 0.0065 0.0178 | 2.35 | 10.113 | 14 |
| 115 | Zn 39 | 0.0200 −0.0000 −0.0000 | 1.93 | 7.798 | 13 |
| 116 | Zn 39 | 0.0039 0.0196 −0.0000 | 2.42 | 9.810 | 13 |
| 117 | Zn 39 | 0.0064 0.0065 0.0178 | 3.37 | 14.763 | 14 |
| 118 | Zn 40 | 0.0200 −0.0000 −0.0000 | 1.27 | 7.157 | 15 |
| 119 | Zn 40 | 0.0039 0.0196 −0.0000 | 2.29 | 10.821 | 14 |
| 120 | Zn 40 | 0.0064 0.0065 0.0178 | 1.43 | 7.724 | 15 |
| 121 | Sb 41 | 0.0200 −0.0000 −0.0000 | 6.96 | 18.073 | 14 |
| 122 | Sb 41 | 0.0039 0.0196 −0.0000 | 6.91 | 20.818 | 13 |
| 123 | Sb 41 | 0.0064 0.0065 0.0178 | 3.30 | 17.900 | 13 |
| 124 | Sb 42 | 0.0200 −0.0000 −0.0000 | 4.47 | 21.617 | 13 |
| 125 | Sb 42 | 0.0039 0.0196 −0.0000 | 4.69 | 24.963 | 15 |
| 126 | Sb 42 | 0.0064 0.0065 0.0178 | 5.30 | 23.228 | 14 |
| 127 | Sb 43 | 0.0200 −0.0000 −0.0000 | 3.27 | 19.139 | 14 |
| 128 | Sb 43 | 0.0039 0.0196 −0.0000 | 2.90 | 16.930 | 13 |
| 129 | Sb 43 | 0.0064 0.0065 0.0178 | 3.96 | 18.808 | 14 |
| 130 | Sb 44 | 0.0200 −0.0000 −0.0000 | 2.97 | 15.120 | 13 |
| 131 | Sb 44 | 0.0039 0.0196 −0.0000 | 2.07 | 21.043 | 14 |
| 132 | Sb 44 | 0.0064 0.0065 0.0178 | 3.61 | 17.863 | 13 |
| 133 | Sb 45 | 0.0200 −0.0000 −0.0000 | 3.27 | 21.653 | 15 |
| 134 | Sb 45 | 0.0039 0.0196 −0.0000 | 3.88 | 22.243 | 14 |
| 135 | Sb 45 | 0.0064 0.0065 0.0178 | 3.75 | 23.011 | 16 |
| 136 | Sb 46 | 0.0200 −0.0000 −0.0000 | 3.30 | 15.902 | 14 |
| 137 | Sb 46 | 0.0039 0.0196 −0.0000 | 5.12 | 17.539 | 14 |
| 138 | Sb 46 | 0.0064 0.0065 0.0178 | 2.92 | 19.847 | 14 |
| 139 | Sb 47 | 0.0200 −0.0000 −0.0000 | 3.08 | 17.359 | 14 |
| 140 | Sb 47 | 0.0039 0.0196 −0.0000 | 5.63 | 23.258 | 14 |
| 141 | Sb 47 | 0.0064 0.0065 0.0178 | 3.28 | 18.820 | 14 |
| 142 | Sb 48 | 0.0200 −0.0000 −0.0000 | 4.01 | 20.219 | 15 |
| 143 | Sb 48 | 0.0039 0.0196 −0.0000 | 3.08 | 17.944 | 13 |
| 144 | Sb 48 | 0.0064 0.0065 0.0178 | 4.82 | 19.745 | 15 |
| 145 | Sb 49 | 0.0200 −0.0000 −0.0000 | 3.80 | 16.039 | 14 |
| 146 | Sb 49 | 0.0039 0.0196 −0.0000 | 1.56 | 27.109 | 13 |
| 147 | Sb 49 | 0.0064 0.0065 0.0178 | 2.04 | 17.970 | 13 |
| 148 | Sb 50 | 0.0200 −0.0000 −0.0000 | 2.94 | 20.612 | 16 |
| 149 | Sb 50 | 0.0039 0.0196 −0.0000 | 3.22 | 15.868 | 14 |
| 150 | Sb 50 | 0.0064 0.0065 0.0178 | 2.64 | 19.377 | 15 |
| 151 | Sb 51 | 0.0200 −0.0000 −0.0000 | 5.04 | 18.232 | 14 |
| 152 | Sb 51 | 0.0039 0.0196 −0.0000 | 2.64 | 21.928 | 13 |
| 153 | Sb 51 | 0.0064 0.0065 0.0178 | 3.82 | 20.818 | 13 |
| 154 | Sb 52 | 0.0200 −0.0000 −0.0000 | 4.00 | 22.590 | 14 |
| 155 | Sb 52 | 0.0039 0.0196 −0.0000 | 4.35 | 17.740 | 14 |
| 156 | Sb 52 | 0.0064 0.0065 0.0178 | 3.25 | 15.476 | 14 |
| 157 | Sb 53 | 0.0200 −0.0000 −0.0000 | 4.63 | 22.632 | 15 |
| 158 | Sb 53 | 0.0039 0.0196 −0.0000 | 6.31 | 20.948 | 13 |
| 159 | Sb 53 | 0.0064 0.0065 0.0178 | 4.60 | 18.316 | 15 |
| 160 | Sb 54 | 0.0200 −0.0000 −0.0000 | 2.68 | 16.495 | 14 |
| 161 | Sb 54 | 0.0039 0.0196 −0.0000 | 7.29 | 22.083 | 15 |
| 162 | Sb 54 | 0.0064 0.0065 0.0178 | 3.69 | 17.122 | 14 |
| 163 | Sb 55 | 0.0200 −0.0000 −0.0000 | 3.97 | 17.727 | 13 |
| 164 | Sb 55 | 0.0039 0.0196 −0.0000 | 3.47 | 16.879 | 15 |
| 165 | Sb 55 | 0.0064 0.0065 0.0178 | 4.66 | 17.838 | 14 |
| 166 | Sb 56 | 0.0200 −0.0000 −0.0000 | 4.35 | 18.654 | 15 |
| 167 | Sb 56 | 0.0039 0.0196 −0.0000 | 4.50 | 25.175 | 15 |
| 168 | Sb 56 | 0.0064 0.0065 0.0178 | 3.96 | 19.409 | 15 |
| 169 | Sb 57 | 0.0200 −0.0000 −0.0000 | 4.49 | 25.979 | 14 |
| 170 | Sb 57 | 0.0039 0.0196 −0.0000 | 2.85 | 16.905 | 15 |
| 171 | Sb 57 | 0.0064 0.0065 0.0178 | 3.56 | 15.259 | 15 |
| 172 | Sb 58 | 0.0200 −0.0000 −0.0000 | 5.71 | 21.961 | 14 |
| 173 | Sb 58 | 0.0039 0.0196 −0.0000 | 5.33 | 21.982 | 14 |
| 174 | Sb 58 | 0.0064 0.0065 0.0178 | 3.87 | 16.957 | 13 |
| 175 | Sb 59 | 0.0200 −0.0000 −0.0000 | 4.03 | 17.966 | 17 |
| 176 | Sb 59 | 0.0039 0.0196 −0.0000 | 2.57 | 14.105 | 14 |
| 177 | Sb 59 | 0.0064 0.0065 0.0178 | 3.94 | 21.412 | 15 |
| 178 | Sb 60 | 0.0200 −0.0000 −0.0000 | 3.31 | 16.863 | 14 |
| 179 | Sb 60 | 0.0039 0.0196 −0.0000 | 3.32 | 22.198 | 14 |
| 180 | Sb 60 | 0.0064 0.0065 0.0178 | 4.07 | 15.543 | 14 |
| 181 | Sb 61 | 0.0200 −0.0000 −0.0000 | 3.72 | 19.751 | 14 |
| 182 | Sb 61 | 0.0039 0.0196 −0.0000 | 2.94 | 14.994 | 13 |
| 183 | Sb 61 | 0.0064 0.0065 0.0178 | 4.70 | 22.824 | 14 |
| 184 | Sb 62 | 0.0200 −0.0000 −0.0000 | 2.93 | 21.143 | 14 |
| 185 | Sb 62 | 0.0039 0.0196 −0.0000 | 2.92 | 19.213 | 14 |
| 186 | Sb 62 | 0.0064 0.0065 0.0178 | 4.73 | 23.185 | 15 |
| 187 | Sb 63 | 0.0200 −0.0000 −0.0000 | 3.84 | 19.010 | 13 |
| 188 | Sb 63 | 0.0039 0.0196 −0.0000 | 5.20 | 19.788 | 14 |
| 189 | Sb 63 | 0.0064 0.0065 0.0178 | 3.03 | 16.290 | 14 |
| 190 | Sb 64 | 0.0200 −0.0000 −0.0000 | 3.46 | 17.858 | 14 |
| 191 | Sb 64 | 0.0039 0.0196 −0.0000 | 3.81 | 14.163 | 15 |
| 192 | Sb 64 | 0.0064 0.0065 0.0178 | 4.14 | 18.578 | 14 |
| 193 | O 1 | −0.0200 0.0000 0.0000 | 4.07 | 21.023 | 14 |
| 194 | O 1 | −0.0039 −0.0196 0.0000 | 0.90 | 3.882 | 14 |
| 195 | O 1 | −0.0064 −0.0065 −0.0178 | 1.28 | 7.821 | 14 |
| 196 | O 2 | −0.0200 0.0000 0.0000 | 2.72 | 16.651 | 14 |
| 197 | O 2 | −0.0039 −0.0196 0.0000 | 0.36 | 3.561 | 13 |
| 198 | O 2 | −0.0064 −0.0065 −0.0178 | 1.55 | 11.345 | 14 |
| 199 | O 3 | −0.0200 0.0000 0.0000 | 3.73 | 19.100 | 14 |
| 200 | O 3 | −0.0039 −0.0196 0.0000 | 1.14 | 5.220 | 13 |
| 201 | O 3 | −0.0064 −0.0065 −0.0178 | 4.71 | 24.988 | 15 |
| 202 | O 4 | −0.0200 0.0000 0.0000 | 0.66 | 3.966 | 14 |
| 203 | O 4 | −0.0039 −0.0196 0.0000 | 2.43 | 12.818 | 14 |
| 204 | O 4 | −0.0064 −0.0065 −0.0178 | 1.02 | 8.818 | 14 |
| 205 | O 5 | −0.0200 0.0000 0.0000 | 5.75 | 24.518 | 14 |
| 206 | O 5 | −0.0039 −0.0196 0.0000 | −1.18 | 3.592 | 15 |
| 207 | O 5 | −0.0064 −0.0065 −0.0178 | 0.08 | 6.962 | 13 |
| 208 | O 6 | −0.0200 0.0000 0.0000 | 0.69 | 3.314 | 14 |
| 209 | O 6 | −0.0039 −0.0196 0.0000 | 1.94 | 16.679 | 14 |
| 210 | O 6 | −0.0064 −0.0065 −0.0178 | 2.01 | 12.613 | 14 |
| 211 | O 7 | −0.0200 0.0000 0.0000 | 2.37 | 2.414 | 13 |
| 212 | O 7 | −0.0039 −0.0196 0.0000 | 6.19 | 23.634 | 15 |
| 213 | O 7 | −0.0064 −0.0065 −0.0178 | 1.48 | 5.445 | 15 |
| 214 | O 8 | −0.0200 0.0000 0.0000 | 3.03 | 20.172 | 15 |
| 215 | O 8 | −0.0039 −0.0196 0.0000 | 0.92 | 3.589 | 13 |
| 216 | O 8 | −0.0064 −0.0065 −0.0178 | 1.56 | 7.012 | 14 |
| 217 | O 9 | −0.0200 0.0000 0.0000 | 3.74 | 15.114 | 15 |
| 218 | O 9 | −0.0039 −0.0196 0.0000 | 6.85 | 21.277 | 14 |
| 219 | O 9 | −0.0064 −0.0065 −0.0178 | 4.97 | 13.731 | 14 |
| 220 | O 10 | −0.0200 0.0000 0.0000 | 2.46 | 13.151 | 15 |
| 221 | O 10 | −0.0039 −0.0196 0.0000 | 1.42 | 4.790 | 14 |
| 222 | O 10 | −0.0064 −0.0065 −0.0178 | 3.86 | 16.118 | 14 |
| 223 | O 11 | −0.0200 0.0000 0.0000 | 3.87 | 11.174 | 13 |
| 224 | O 11 | −0.0039 −0.0196 0.0000 | 5.13 | 18.601 | 15 |
| 225 | O 11 | −0.0064 −0.0065 −0.0178 | 3.57 | 15.740 | 13 |
| 226 | O 12 | −0.0200 0.0000 0.0000 | 0.46 | 10.629 | 14 |
| 227 | O 12 | −0.0039 −0.0196 0.0000 | 2.11 | 18.940 | 14 |
| 228 | O 12 | −0.0064 −0.0065 −0.0178 | 2.82 | 15.328 | 14 |
| 229 | O 13 | −0.0200 0.0000 0.0000 | 1.75 | 13.986 | 14 |
| 230 | O 13 | −0.0039 −0.0196 0.0000 | 1.37 | 6.408 | 15 |
| 231 | O 13 | −0.0064 −0.0065 −0.0178 | 1.64 | 10.652 | 13 |
| 232 | O 14 | −0.0200 0.0000 0.0000 | 1.31 | 6.885 | 15 |
| 233 | O 14 | −0.0039 −0.0196 0.0000 | 1.46 | 9.960 | 14 |
| 234 | O 14 | −0.0064 −0.0065 −0.0178 | 1.92 | 10.517 | 16 |
| 235 | O 15 | −0.0200 0.0000 0.0000 | 0.96 | 6.483 | 14 |
| 236 | O 15 | −0.0039 −0.0196 0.0000 | 2.39 | 11.830 | 18 |
| 237 | O 15 | −0.0064 −0.0065 −0.0178 | 2.30 | 14.299 | 15 |
| 238 | O 16 | −0.0200 0.0000 0.0000 | 1.25 | 3.578 | 15 |
| 239 | O 16 | −0.0039 −0.0196 0.0000 | 2.47 | 14.328 | 13 |
| 240 | O 16 | −0.0064 −0.0065 −0.0178 | 2.64 | 11.894 | 14 |
| 241 | O 17 | −0.0200 0.0000 0.0000 | 2.21 | 9.165 | 15 |
| 242 | O 17 | −0.0039 −0.0196 0.0000 | 1.28 | 6.395 | 14 |
| 243 | O 17 | −0.0064 −0.0065 −0.0178 | 3.70 | 16.834 | 14 |
| 244 | O 18 | −0.0200 0.0000 0.0000 | 2.12 | 8.583 | 14 |
| 245 | O 18 | −0.0039 −0.0196 0.0000 | 3.85 | 30.647 | 14 |
| 246 | O 18 | −0.0064 −0.0065 −0.0178 | −1.33 | 4.688 | 14 |
| 247 | O 19 | −0.0200 0.0000 0.0000 | 4.90 | 24.787 | 15 |
| 248 | O 19 | −0.0039 −0.0196 0.0000 | 1.47 | 4.504 | 14 |
| 249 | O 19 | −0.0064 −0.0065 −0.0178 | 2.65 | 8.091 | 13 |
| 250 | O 20 | −0.0200 0.0000 0.0000 | 3.15 | 21.454 | 14 |
| 251 | O 20 | −0.0039 −0.0196 0.0000 | 2.03 | 4.247 | 14 |
| 252 | O 20 | −0.0064 −0.0065 −0.0178 | 2.91 | 9.238 | 13 |
| 253 | O 21 | −0.0200 0.0000 0.0000 | 6.22 | 20.813 | 14 |
| 254 | O 21 | −0.0039 −0.0196 0.0000 | −0.10 | 3.929 | 14 |
| 255 | O 21 | −0.0064 −0.0065 −0.0178 | 1.84 | 9.661 | 14 |
| 256 | O 22 | −0.0200 0.0000 0.0000 | 3.12 | 20.195 | 14 |
| 257 | O 22 | −0.0039 −0.0196 0.0000 | 0.81 | 3.029 | 13 |
| 258 | O 22 | −0.0064 −0.0065 −0.0178 | 3.04 | 16.910 | 14 |
| 259 | O 23 | −0.0200 0.0000 0.0000 | 0.37 | 3.170 | 15 |
| 260 | O 23 | −0.0039 −0.0196 0.0000 | 6.16 | 24.092 | 13 |
| 261 | O 23 | −0.0064 −0.0065 −0.0178 | 2.74 | 7.627 | 14 |
| 262 | O 24 | −0.0200 0.0000 0.0000 | 5.90 | 20.601 | 15 |
| 263 | O 24 | −0.0039 −0.0196 0.0000 | 2.29 | 7.647 | 14 |
| 264 | O 24 | −0.0064 −0.0065 −0.0178 | 0.95 | 3.134 | 14 |
| 265 | O 25 | −0.0200 0.0000 0.0000 | 2.42 | 9.592 | 15 |
| 266 | O 25 | −0.0039 −0.0196 0.0000 | 5.81 | 22.107 | 14 |
| 267 | O 25 | −0.0064 −0.0065 −0.0178 | 1.24 | 10.676 | 14 |
| 268 | O 26 | −0.0200 0.0000 0.0000 | −0.11 | 7.644 | 13 |
| 269 | O 26 | −0.0039 −0.0196 0.0000 | 6.33 | 25.726 | 14 |
| 270 | O 26 | −0.0064 −0.0065 −0.0178 | 1.71 | 5.340 | 15 |
| 271 | O 27 | −0.0200 0.0000 0.0000 | 4.75 | 21.299 | 15 |
| 272 | O 27 | −0.0039 −0.0196 0.0000 | 1.32 | 6.258 | 13 |
| 273 | O 27 | −0.0064 −0.0065 −0.0178 | 2.39 | 10.733 | 14 |
| 274 | O 28 | −0.0200 0.0000 0.0000 | 0.36 | 4.292 | 14 |
| 275 | O 28 | −0.0039 −0.0196 0.0000 | 4.02 | 24.110 | 13 |
| 276 | O 28 | −0.0064 −0.0065 −0.0178 | 2.36 | 10.583 | 13 |
| 277 | O 29 | −0.0200 0.0000 0.0000 | 0.58 | 12.559 | 14 |
| 278 | O 29 | −0.0039 −0.0196 0.0000 | 3.17 | 22.266 | 14 |
| 279 | O 29 | −0.0064 −0.0065 −0.0178 | 2.07 | 16.597 | 14 |
| 280 | O 30 | −0.0200 0.0000 0.0000 | 2.62 | 12.722 | 14 |
| 281 | O 30 | −0.0039 −0.0196 0.0000 | 1.08 | 5.593 | 14 |
| 282 | O 30 | −0.0064 −0.0065 −0.0178 | 2.23 | 14.561 | 13 |
| 283 | O 31 | −0.0200 0.0000 0.0000 | 3.44 | 14.181 | 15 |
| 284 | O 31 | −0.0039 −0.0196 0.0000 | 3.53 | 21.032 | 14 |
| 285 | O 31 | −0.0064 −0.0065 −0.0178 | 3.58 | 17.353 | 14 |
| 286 | O 32 | −0.0200 0.0000 0.0000 | 3.73 | 19.650 | 13 |
| 287 | O 32 | −0.0039 −0.0196 0.0000 | 3.05 | 13.111 | 15 |
| 288 | O 32 | −0.0064 −0.0065 −0.0178 | 3.31 | 12.123 | 14 |
| 289 | O 33 | −0.0200 0.0000 0.0000 | 2.38 | 6.665 | 14 |
| 290 | O 33 | −0.0039 −0.0196 0.0000 | 2.55 | 10.980 | 14 |
| 291 | O 33 | −0.0064 −0.0065 −0.0178 | 4.21 | 16.127 | 15 |
| 292 | O 34 | −0.0200 0.0000 0.0000 | 0.66 | 4.355 | 14 |
| 293 | O 34 | −0.0039 −0.0196 0.0000 | 3.12 | 14.563 | 14 |
| 294 | O 34 | −0.0064 −0.0065 −0.0178 | 3.24 | 17.617 | 14 |
| 295 | O 35 | −0.0200 0.0000 0.0000 | 0.41 | 4.699 | 13 |
| 296 | O 35 | −0.0039 −0.0196 0.0000 | 2.39 | 13.907 | 13 |
| 297 | O 35 | −0.0064 −0.0065 −0.0178 | 3.01 | 14.375 | 14 |
| 298 | O 36 | −0.0200 0.0000 0.0000 | 3.14 | 10.869 | 15 |
| 299 | O 36 | −0.0039 −0.0196 0.0000 | 1.33 | 3.715 | 14 |
| 300 | O 36 | −0.0064 −0.0065 −0.0178 | 4.03 | 14.014 | 14 |
| 301 | O 37 | −0.0200 0.0000 0.0000 | 1.73 | 8.564 | 14 |
| 302 | O 37 | −0.0039 −0.0196 0.0000 | 3.31 | 17.146 | 13 |
| 303 | O 37 | −0.0064 −0.0065 −0.0178 | 2.42 | 12.494 | 14 |
| 304 | O 38 | −0.0200 0.0000 0.0000 | 4.48 | 19.391 | 15 |
| 305 | O 38 | −0.0039 −0.0196 0.0000 | 1.76 | 7.980 | 14 |
| 306 | O 38 | −0.0064 −0.0065 −0.0178 | 1.66 | 9.931 | 14 |
| 307 | Zn 39 | −0.0200 0.0000 0.0000 | 1.21 | 8.012 | 14 |
| 308 | Zn 39 | −0.0039 −0.0196 0.0000 | 1.45 | 9.747 | 14 |
| 309 | Zn 39 | −0.0064 −0.0065 −0.0178 | 2.35 | 13.608 | 16 |
| 310 | Zn 40 | −0.0200 0.0000 0.0000 | 1.49 | 7.350 | 14 |
| 311 | Zn 40 | −0.0039 −0.0196 0.0000 | 2.26 | 12.288 | 14 |
| 312 | Zn 40 | −0.0064 −0.0065 −0.0178 | 1.43 | 6.588 | 15 |
| 313 | Sb 41 | −0.0200 0.0000 0.0000 | 0.63 | 19.900 | 14 |
| 314 | Sb 41 | −0.0039 −0.0196 0.0000 | 1.71 | 22.189 | 14 |
| 315 | Sb 41 | −0.0064 −0.0065 −0.0178 | 4.03 | 18.864 | 14 |
| 316 | Sb 42 | −0.0200 0.0000 0.0000 | 3.98 | 20.520 | 15 |
| 317 | Sb 42 | −0.0039 −0.0196 0.0000 | 5.00 | 23.646 | 16 |
| 318 | Sb 42 | −0.0064 −0.0065 −0.0178 | 3.79 | 22.233 | 15 |
| 319 | Sb 43 | −0.0200 0.0000 0.0000 | 4.26 | 18.476 | 13 |
| 320 | Sb 43 | −0.0039 −0.0196 0.0000 | 3.71 | 16.122 | 14 |
| 321 | Sb 43 | −0.0064 −0.0065 −0.0178 | 3.76 | 19.942 | 14 |
| 322 | Sb 44 | −0.0200 0.0000 0.0000 | 3.17 | 15.627 | 14 |
| 323 | Sb 44 | −0.0039 −0.0196 0.0000 | 6.02 | 19.507 | 14 |
| 324 | Sb 44 | −0.0064 −0.0065 −0.0178 | 3.39 | 17.085 | 14 |
| 325 | Sb 45 | −0.0200 0.0000 0.0000 | 5.69 | 23.038 | 14 |
| 326 | Sb 45 | −0.0039 −0.0196 0.0000 | 4.73 | 20.823 | 14 |
| 327 | Sb 45 | −0.0064 −0.0065 −0.0178 | 5.58 | 23.636 | 14 |
| 328 | Sb 46 | −0.0200 0.0000 0.0000 | 3.14 | 16.322 | 14 |
| 329 | Sb 46 | −0.0039 −0.0196 0.0000 | 2.17 | 19.032 | 15 |
| 330 | Sb 46 | −0.0064 −0.0065 −0.0178 | 5.20 | 20.711 | 15 |
| 331 | Sb 47 | −0.0200 0.0000 0.0000 | 3.82 | 17.130 | 14 |
| 332 | Sb 47 | −0.0039 −0.0196 0.0000 | 3.98 | 24.871 | 14 |
| 333 | Sb 47 | −0.0064 −0.0065 −0.0178 | 4.33 | 19.254 | 15 |
| 334 | Sb 48 | −0.0200 0.0000 0.0000 | 4.44 | 22.062 | 15 |
| 335 | Sb 48 | −0.0039 −0.0196 0.0000 | 4.05 | 17.698 | 13 |
| 336 | Sb 48 | −0.0064 −0.0065 −0.0178 | 3.33 | 21.060 | 13 |
| 337 | Sb 49 | −0.0200 0.0000 0.0000 | 2.34 | 14.781 | 13 |
| 338 | Sb 49 | −0.0039 −0.0196 0.0000 | 8.86 | 25.074 | 14 |
| 339 | Sb 49 | −0.0064 −0.0065 −0.0178 | 4.94 | 16.959 | 14 |
| 340 | Sb 50 | −0.0200 0.0000 0.0000 | 5.11 | 19.646 | 14 |
| 341 | Sb 50 | −0.0039 −0.0196 0.0000 | 3.21 | 16.287 | 14 |
| 342 | Sb 50 | −0.0064 −0.0065 −0.0178 | 4.92 | 18.409 | 14 |
| 343 | Sb 51 | −0.0200 0.0000 0.0000 | 2.34 | 18.728 | 15 |
| 344 | Sb 51 | −0.0039 −0.0196 0.0000 | 5.77 | 20.214 | 14 |
| 345 | Sb 51 | −0.0064 −0.0065 −0.0178 | 4.29 | 19.854 | 14 |
| 346 | Sb 52 | −0.0200 0.0000 0.0000 | 4.70 | 20.837 | 14 |
| 347 | Sb 52 | −0.0039 −0.0196 0.0000 | 2.91 | 18.572 | 14 |
| 348 | Sb 52 | −0.0064 −0.0065 −0.0178 | 2.84 | 14.934 | 14 |
| 349 | Sb 53 | −0.0200 0.0000 0.0000 | 4.69 | 23.840 | 14 |
| 350 | Sb 53 | −0.0039 −0.0196 0.0000 | 2.45 | 22.652 | 13 |
| 351 | Sb 53 | −0.0064 −0.0065 −0.0178 | 3.02 | 19.840 | 14 |
| 352 | Sb 54 | −0.0200 0.0000 0.0000 | 3.77 | 15.784 | 15 |
| 353 | Sb 54 | −0.0039 −0.0196 0.0000 | 1.80 | 23.540 | 14 |
| 354 | Sb 54 | −0.0064 −0.0065 −0.0178 | 3.36 | 18.203 | 14 |
| 355 | Sb 55 | −0.0200 0.0000 0.0000 | 3.03 | 17.321 | 15 |
| 356 | Sb 55 | −0.0039 −0.0196 0.0000 | 3.17 | 16.360 | 14 |
| 357 | Sb 55 | −0.0064 −0.0065 −0.0178 | 2.74 | 19.158 | 14 |
| 358 | Sb 56 | −0.0200 0.0000 0.0000 | 3.12 | 18.708 | 14 |
| 359 | Sb 56 | −0.0039 −0.0196 0.0000 | 5.28 | 23.566 | 15 |
| 360 | Sb 56 | −0.0064 −0.0065 −0.0178 | 3.68 | 18.893 | 14 |
| 361 | Sb 57 | −0.0200 0.0000 0.0000 | 5.56 | 24.247 | 13 |
| 362 | Sb 57 | −0.0039 −0.0196 0.0000 | 3.71 | 16.003 | 16 |
| 363 | Sb 57 | −0.0064 −0.0065 −0.0178 | 2.52 | 15.122 | 14 |
| 364 | Sb 58 | −0.0200 0.0000 0.0000 | 3.45 | 23.855 | 15 |
| 365 | Sb 58 | −0.0039 −0.0196 0.0000 | 3.83 | 23.874 | 14 |
| 366 | Sb 58 | −0.0064 −0.0065 −0.0178 | 3.07 | 17.631 | 13 |
| 367 | Sb 59 | −0.0200 0.0000 0.0000 | 3.14 | 17.810 | 14 |
| 368 | Sb 59 | −0.0039 −0.0196 0.0000 | 2.97 | 13.553 | 14 |
| 369 | Sb 59 | −0.0064 −0.0065 −0.0178 | 4.82 | 22.400 | 14 |
| 370 | Sb 60 | −0.0200 0.0000 0.0000 | 3.19 | 15.754 | 15 |
| 371 | Sb 60 | −0.0039 −0.0196 0.0000 | 5.23 | 20.654 | 15 |
| 372 | Sb 60 | −0.0064 −0.0065 −0.0178 | 2.06 | 15.212 | 14 |
| 373 | Sb 61 | −0.0200 0.0000 0.0000 | 4.50 | 21.450 | 14 |
| 374 | Sb 61 | −0.0039 −0.0196 0.0000 | 3.15 | 15.504 | 15 |
| 375 | Sb 61 | −0.0064 −0.0065 −0.0178 | 4.54 | 23.305 | 14 |
| 376 | Sb 62 | −0.0200 0.0000 0.0000 | 5.16 | 19.306 | 16 |
| 377 | Sb 62 | −0.0039 −0.0196 0.0000 | 4.45 | 17.603 | 14 |
| 378 | Sb 62 | −0.0064 −0.0065 −0.0178 | 4.30 | 21.974 | 13 |
| 379 | Sb 63 | −0.0200 0.0000 0.0000 | 3.92 | 19.772 | 13 |
| 380 | Sb 63 | −0.0039 −0.0196 0.0000 | 2.91 | 20.743 | 14 |
| 381 | Sb 63 | −0.0064 −0.0065 −0.0178 | 3.42 | 16.040 | 13 |
| 382 | Sb 64 | −0.0200 0.0000 0.0000 | 3.76 | 18.179 | 14 |
| 383 | Sb 64 | −0.0039 −0.0196 0.0000 | 2.01 | 14.860 | 13 |
| 384 | Sb 64 | −0.0064 −0.0065 −0.0178 | 3.13 | 17.684 | 14 |

## The run that the report quotes

```
DAV:   8    -0.933168164255E+03   -0.24287E-03   -0.18961E-03  1448   0.329E-01    0.344E-02
DAV:   9    -0.933168225433E+03   -0.61178E-04   -0.71123E-04  1408   0.217E-01    0.188E-02
DAV:  10    -0.933168249901E+03   -0.24468E-04   -0.27094E-04  1200   0.127E-01    0.973E-03
DAV:  11    -0.933168265020E+03   -0.15120E-04   -0.11305E-04  1064   0.873E-02    0.490E-03
DAV:  12    -0.933168269577E+03   -0.45568E-05   -0.56933E-05   880   0.448E-02    0.282E-03
DAV:  13    -0.933168271411E+03   -0.18338E-05   -0.22774E-05   800   0.325E-02    0.212E-03
DAV:  14    -0.933168271437E+03   -0.25961E-07   -0.89692E-06   688   0.263E-02
   1 F= -.93316827E+03 E0= -.93316827E+03  d E =-.100152E-31
```

```
  FREE ENERGIE OF THE ION-ELECTRON SYSTEM (eV)
  ---------------------------------------------------
  free  energy   TOTEN  =      -933.16827144 eV

  energy  without entropy=     -933.16827144  energy(sigma->0) =     -933.16827144
 POSITION                                       TOTAL-FORCE (eV/Angst)
 -----------------------------------------------------------------------------------
     10.19205      5.38142      6.32780         0.037597     -0.009149     -0.017688
     12.62949      4.76567      6.73435        -0.031556     -0.009686     -0.024418
      5.54813      4.65935      8.39044        -0.009001      0.007155     -0.009164
      6.51019     11.62179      6.73228        -0.004266     -0.033249     -0.046308
     11.35166     11.19600      5.19999         0.039532     -0.106157     -0.049611
      5.65227      1.23491      2.03388         0.001008     -0.069123     -0.002406
      3.88744      9.34304      5.18116         0.098245      0.056232     -0.032705
     11.75278      8.65694      2.38608        -0.058925      0.021676      0.027414
      9.00900      9.87737      6.69165         0.007797      0.041448      0.050542
      8.90875      8.39312      2.71812        -0.007788      0.027160      0.032796
     10.22471      6.37940      3.72536         0.085689      0.058024     -0.029815
     12.41589      6.94881      4.94739        -0.082565     -0.059457      0.039618
      5.50371      6.93570      5.49615        -0.058510      0.021305     -0.012606
      6.49892      8.90305      7.69984         0.003302     -0.023985     -0.029255
      8.09136      6.03808      8.28269        -0.025119     -0.005203      0.010996
      5.25861      4.13565      5.03786         0.024648     -0.032209      0.002789
     12.61130      3.39197      9.13537         0.022239     -0.007944      0.010308
      8.47990      7.46935      6.00694        -0.019169      0.514333     -0.153163
      7.36720      5.92043      3.82011        -0.007539      0.024637      0.034590
      8.00108      3.49134      0.77744        -0.054533      0.070376      0.052952
     10.34947      2.49678      0.97054         0.100030     -0.065145     -0.016968
      6.94556      1.79172      4.53091        -0.046011      0.013466     -0.011361
      4.32200      9.92494      0.94301        -0.014080      0.067510      0.050509
      7.58037      0.26065      0.24024         0.087248      0.020540     -0.020225
     10.23400      3.18017      7.95332         0.025562      0.058068     -0.080753
     14.71161     11.48414     11.27484        -0.081401      0.074262      0.037302
     13.84789     10.52990      7.90827         0.028006     -0.002078      0.003539
      9.36352      3.93290      3.36939        -0.025122     -0.038638      0.033029
     11.04087     10.56361      7.91566        -0.098035     -0.050506     -0.021754
     11.93097      8.70619      9.54050         0.000538     -0.003224     -0.041456
     14.43456      8.95593     10.63088         0.030763     -0.037951      0.005972
      7.27275      9.27972     10.75371        -0.010891      0.027105      0.046783
      3.60018      7.19705      0.79354         0.052625      0.008301      0.032020
      5.84966      3.75060      2.60260        -0.012472      0.009175     -0.014203
      6.72384      6.36159     10.47860        -0.032282     -0.015464      0.034669
      1.40829      1.63731      3.26354         0.049035      0.018652      0.044510
      5.90348      5.46175      0.60186         0.000162     -0.003699     -0.003692
      9.19399      8.72441      9.32545         0.038428      0.008124     -0.032886
      4.64249      3.87728      6.90749        -0.014799     -0.011080     -0.005394
      7.41682      7.82759      9.22521         0.005871     -0.022951      0.007228
     13.33813     11.28039      5.26073        -0.166436     -0.099659      0.112309
      7.96111      9.24414      1.23019        -0.010415      0.014193     -0.045112
      3.91456      7.72477      6.32938         0.024700      0.009416     -0.027326
     11.58164      5.12684      4.91121        -0.009884      0.101481     -0.030863
      7.12598      4.68400      9.44526         0.067512      0.020673      0.012562
     10.50915      8.37711      3.92778        -0.000709     -0.091413      0.084651
     11.34855      4.76598      8.27493         0.009086     -0.042615      0.026452
      3.94704      8.48576      2.26604         0.008562      0.024537     -0.057849
      8.16744      5.60277      6.29612        -0.106700     -0.161123      0.066691
      7.36555      9.08718      5.86560         0.160517     -0.175394      0.089763
     10.62074      8.60731      8.00041        -0.059302      0.094406      0.016028
      5.40449      5.68721      3.81671         0.029289     -0.042825     -0.001011
     15.26749     13.34370     10.97039        -0.000647     -0.101695     -0.012536
      9.78009     11.68105      6.33389         0.038502     -0.122958      0.030429
      1.74307      5.73328      0.63126        -0.023570     -0.002159     -0.047234
     13.22553      7.45423     10.45897        -0.029305      0.026968     -0.006127
      5.20467      2.29172      3.84961         0.035037      0.029037     -0.050166
      2.50160      2.14792      1.19332        -0.061619     -0.031646      0.003179
     12.47341     11.28368      9.12967        -0.023274      0.021828      0.024453
      9.22866      2.09601      2.65400         0.001579      0.057062     -0.076263
      5.98088     10.80481      8.40556         0.007679      0.008989     -0.002074
      6.02162      3.46274      0.63229         0.061194      0.031137     -0.043296
      8.88851     10.47303     10.61411         0.000528     -0.059691      0.036178
      8.77472      5.61569      2.48635         0.003414     -0.049203     -0.004579
 -----------------------------------------------------------------------------------
    total drift:                               -0.004942     -0.005042      0.010350
```

## Frequencies at the wave vectors that the supercell holds, in THz

Further known sources of error: the phonons' missing dipole–dipole term; the mesh of k-points or wave vectors.
